# Inelastic neutron scattering: KEr3Te3Br18Cl4, polymorph S620

The nominal charges in KEr3Te3Br18Cl4 are K +1, Er +3, Te +4, Br -1 and Cl -1.

Inelastic neutron scattering of polymorph S620: peaks of a powder's coherent one-phonon spectrum at 20 K, from the learned potential's phonons, averaged over Q from 2 to 10 1/Å
A peak is a bin, 0.45 meV wide, that stands over three combined standard errors above the dip between it and any higher one. The search starts after the first bin that lies wholly above 0.1 THz, and at most the ten highest are listed. The spectrum is highest at 1.6 meV, with S = 0.8632 ±0.0141, but that bin doesn't pass this test, so the table omits it.
| Energy (meV) | THz | S (fm² per meV and atom) | Standard error of S over ten batches of directions |
| --- | --- | --- | --- |
| 6.9 | 1.68 | 0.3358 | ±0.0036 |
| 10.1 | 2.43 | 0.2119 | ±0.0019 |
| 11.4 | 2.76 | 0.2439 | ±0.0027 |
| 13.6 | 3.30 | 0.1890 | ±0.0034 |
| 15.9 | 3.84 | 0.0870 | ±0.0011 |
| 18.6 | 4.49 | 0.0917 | ±0.0008 |
| 20.3 | 4.92 | 0.0943 | ±0.0011 |
| 25.3 | 6.11 | 0.0956 | ±0.0021 |
| 27.5 | 6.65 | 0.1138 | ±0.0015 |
| 30.6 | 7.40 | 0.1063 | ±0.0008 |

Limits and warnings
The bars cover the sampling alone. Incoherent scattering, absorption, scattering by several phonons and the modes' widths are left out, as is which Q and E an instrument can reach.
With the force constants interpolated between the supercell's own wave vectors, S620 has imaginary modes down to 0.42i THz, which are left out of any sum that meets them. At q = (1/2, 1/2, 1/2) in the conventional cell's reciprocal axes, interpolation gives 0.40i THz, and a supercell that holds that wave vector gives 0.34i THz. So the structure may distort when cold, and values that hang on the lowest modes are unsure.
In S620 58% of the rms force at 600 K isn't harmonic, so its values at that temperature and above are rough.
For K in S620 54% of the rms force isn't harmonic at 100 K, so that element's motion is rough from there.
No separate long-range electric term is added to the phonons, so the splitting of longitudinal from transverse optical modes is missing at Γ and rough near it.

Wall time and hardware
The phonons, the pair distributions and the neutron spectra together, in the learned potential, for S620 (58 atoms in the cell): 32 s on one H100 and 20 CPU cores, both shared with up to five other calculations.
